# Phonons of GdTlS2 in DFT: GdTlSnS4

Calculated with VASP (r²SCAN+rVV10) and phonopy.

## The displacements

| Run | Atom | Displacement (Å) | Energy above the undisplaced cell (meV) | Restoring force over displacement (eV/Å²) | Electronic steps |
| --- | --- | --- | --- | --- | --- |
| 1 | S 1 | 0.0144 −0.0042 0.0133 | 1.07 | 5.408 | 26 |
| 2 | Gd 27 | 0.0144 −0.0042 0.0133 | 1.57 | 7.756 | 26 |
| 3 | Tl 40 | 0.0144 −0.0042 0.0133 | 0.34 | 1.604 | 26 |
| 4 | S 1 | −0.0144 0.0042 −0.0133 | 1.10 | 5.235 | 25 |
| 5 | Gd 27 | −0.0144 0.0042 −0.0133 | 1.57 | 7.758 | 25 |
| 6 | Tl 40 | −0.0144 0.0042 −0.0133 | 0.34 | 1.602 | 25 |

## The run that the report quotes

```
DAV:  19    -0.149931545551E+04   -0.51249E-04   -0.53433E-04 24172   0.753E-02    0.646E-01
DAV:  20    -0.149931548009E+04   -0.24583E-04   -0.21087E-04 23408   0.384E-02    0.142E-01
DAV:  21    -0.149931548738E+04   -0.72849E-05   -0.69359E-05 23388   0.169E-02    0.437E-01
DAV:  22    -0.149931549163E+04   -0.42525E-05   -0.25106E-05 20088   0.203E-02    0.249E-01
DAV:  23    -0.149931548679E+04    0.48358E-05   -0.21151E-05 17592   0.105E-02    0.229E-02
DAV:  24    -0.149931548213E+04    0.46598E-05   -0.41369E-06 10608   0.100E-02    0.277E-02
DAV:  25    -0.149931548105E+04    0.10807E-05   -0.25623E-06  8580   0.467E-03
   1 F= -.14993155E+04 E0= -.14993155E+04  d E =-.111952E-71  mag=    91.0000
```

```
  FREE ENERGIE OF THE ION-ELECTRON SYSTEM (eV)
  ---------------------------------------------------
  free  energy   TOTEN  =     -1499.31548105 eV

  energy  without entropy=    -1499.31548105  energy(sigma->0) =    -1499.31548105
 POSITION                                       TOTAL-FORCE (eV/Angst)
 -----------------------------------------------------------------------------------
      8.08432     -2.33374     -8.94370         0.000314      0.000125      0.002457
     12.12648     -4.66748     -1.50091        -0.002218      0.001822      0.000741
      8.08432     -4.66748     -1.50091         0.002162     -0.002676      0.003114
      4.04216     -4.66748     -1.50091         0.002132     -0.002277      0.000902
      8.08432      2.33374     -1.50091         0.004307     -0.001130      0.003102
      6.06324     -5.83435     -8.94370         0.001002      0.003028     -0.001098
     10.10540     -8.16810     -1.50091        -0.008529      0.017963     -0.017744
     12.12648     -2.33374     -8.94370         0.003661     -0.002452      0.004053
     10.10540     -1.16687     -1.50091         0.001326      0.000899     -0.000091
      6.06324     -1.16687     -1.50091         0.003756     -0.001448      0.001661
      2.02108     -1.16687     -1.50091        -0.011315      0.002969     -0.004388
     12.12648      2.33374     -1.50091        -0.028233     -0.007366     -0.022852
      6.06324      1.16687     -8.94370        -0.003223      0.000149      0.001037
      6.06324      3.50061     -5.94189        -0.010296      0.017327     -0.019730
     10.10540      1.16687      1.50091         0.000378      0.002187     -0.005050
      8.08432     -7.00122     -5.94189         0.004381     -0.000362      0.000733
      4.04216     -7.00122     -5.94189        -0.025289     -0.007381     -0.023609
      8.08432      0.00000     -5.94189         0.002969     -0.001955     -0.000041
      4.04216      0.00000     -5.94189        -0.001555      0.001381     -0.001661
      8.08432     -2.33374      1.50091         0.000324      0.000111      0.000157
      4.04216     -2.33374      1.50091         0.004711     -0.002597      0.000170
     10.10540     -3.50061     -5.94189         0.004052     -0.002525     -0.001505
      6.06324     -3.50061     -5.94189         0.000308      0.001185     -0.003258
     10.10539     -5.83435      1.50091        -0.003573      0.001119     -0.002855
     12.12648      0.00000     -5.94189         0.001430     -0.002627     -0.001489
     14.14755     -3.50061     -5.94189        -0.009806      0.003953     -0.007070
      8.06992     -2.32959      7.42954         0.122992     -0.035513      0.089477
     12.12648     -4.66748     -7.44279        -0.023460      0.003735      0.007635
      8.08432     -4.66748     -7.44280         0.000665     -0.000559     -0.000510
      4.04216     -4.66748     -7.44279         0.009433     -0.011787      0.016890
      8.08432      2.33374     -7.44279        -0.009498      0.014746      0.004743
     12.12648     -0.00000     -0.00000         0.010047     -0.012005      0.014667
      8.08432      0.00000      0.00000        -0.006382      0.000047     -0.000511
      4.04216     -0.00000     -0.00000        -0.023239      0.004147      0.005171
     10.10540     -1.16687     -7.44280        -0.004007      0.005425     -0.000999
      6.06324     -1.16687     -7.44280        -0.001125     -0.003537      0.000267
     10.10540     -3.50061      0.00000         0.002918      0.002285      0.000272
      6.06324     -3.50061      0.00000        -0.001044     -0.001178     -0.001011
      8.08432     -7.00122     -0.00000        -0.009962      0.014528      0.002542
     10.10540     -3.50061    -11.16419        -0.003787      0.003431     -0.010538
      6.06324     -3.50061    -11.16419         0.004187     -0.002379     -0.001451
     10.10540     -5.83435     -3.72140        -0.000541      0.002399     -0.002695
      6.06324     -5.83435     -3.72140        -0.004034     -0.000993     -0.005960
     10.10540      1.16687     -3.72140        -0.004009     -0.001103     -0.005265
      6.06324      1.16687     -3.72140        -0.000437      0.002372     -0.003405
     10.10540     -1.16687      3.72140         0.004092     -0.002209     -0.001633
      6.06324     -1.16687      3.72140        -0.003960      0.003320     -0.010935
     12.12648     -2.33374     -3.72140        -0.000503      0.000261      0.001866
      8.08432     -2.33374     -3.72140        -0.001338      0.000317      0.000083
      4.04216     -2.33374     -3.72140        -0.000457      0.000352      0.002588
      8.08432     -4.66748      3.72140         0.005277     -0.002771     -0.003606
      8.08432     -0.00000    -11.16419         0.004998     -0.002750     -0.003367
 -----------------------------------------------------------------------------------
    total drift:                               -0.003019      0.000525     -0.001257
```

## Frequencies at the wave vectors that the supercell holds, in THz

(0.077, −0.308, 0.385): 1.09 1.17 1.38 2.09 2.35 3.20 5.63 6.05 6.19 6.31 7.08 8.22

(0.154, 0.385, −0.231): 1.11 1.24 1.56 2.22 2.89 4.09 5.62 5.92 6.11 6.54 6.76 7.93

Further known sources of error: the form of the fit or interpolation.
